# Carrier masses: RbMg2Tl4HgI10, polymorph S253

The nominal charges in RbMg2Tl4HgI10 are Rb +1, Mg +2, Tl +1, Hg +1 and I -1.

Band edges (VASP, r²SCAN without spin–orbit coupling; interpolated by BoltzTraP2)
| State | Share that it stands for at 300 K | k-points | Valence top (eV) | Conduction bottom (eV) | Gap (eV) | Fit's miss at held-out points (meV) |
| --- | --- | --- | --- | --- | --- | --- |
| S253 | 1.00 | 105 | 1.263 | 3.671 | 2.408 | 1.6 |

Effective masses at 300 K and a net doping of 10¹⁷ per cm³, in mₑ (BoltzTraP2; the conductivity mass is the harmonic mean of three perpendicular axes; k and [u v w], a lattice direction within 8°, refer to the cell that was run, which may be oblique and unlike the conventional one, and directions in round brackets are Cartesian in its frame; ± is the largest change with a tenth of the k-points left out)
| State | Carriers | Edge's character in the run that relaxed the cell | Edge at k | Valleys there, with spin | Band's width (eV) | Conductivity mass | Lightest | Heaviest | Density-of-states mass |
| --- | --- | --- | --- | --- | --- | --- | --- | --- | --- |
| S253 | holes | I p 70%, Tl s 10%, Hg s 10% | (−0.417, −0.417, 0) | 4 | 0.13 | 3.16 ± 0.03 | 1.8 along [1 −2 0] | 15 along [0 0 −1] | 2.9 |
| S253 | electrons | Hg s 45%, I p 31% | (0.25, 0.125, 0), in a valley that is flat to 2 meV as far as (0.5, 0, 0) | 2 | 0.35 | 1.16 ± 0.01 | 0.44 along [0 0 −1] | over 30 along [−1 1 0] | 2.7 |

The undoped crystal, with the gap for atoms at rest widened by 1.11 eV, as the dielectric-dependent hybrid of r²SCAN widens it
| State | T (K) | Gap (eV) | N_c (per cm³) | N_v (per cm³) | Carriers of each kind (per cm³) |
| --- | --- | --- | --- | --- | --- |
| S253 | 300 | 3.52 | 1.1×10²⁰ | 1.3×10²⁰ | 3.0×10⁻¹⁰ |
| S253 | 600 | 3.52 | 2.5×10²⁰ | 4.3×10²⁰ | 5.2×10⁵ |
| S253 | 900 | 3.52 | 3.8×10²⁰ | 8.5×10²⁰ | 7.7×10¹⁰ |

No mobility from the Boltzmann equation
For holes: The holes' conductivity mass is over 3 electron masses, so they would go only about an atomic spacing between collisions, and band transport doesn't describe them.
For electrons: It would need the static permittivity and the elastic constants of this cell from DFT.

The density's run stopped on the change in energy, with its residual still at 0.049, so its levels may not have settled fully,
  which no error bar covers.

Wall time and hardware
VASP, r²SCAN, the density and the bands at 105 k-points, with their fit; 36 atoms; 5722 s on 60 CPUs (AMD EPYC)
BoltzTraP2, four fits of the bands with their transport sums; 36 atoms; 14 s on 4 CPUs (Intel Xeon @ 2.80GHz)
BoltzTraP2, one fit with the sums for the Hall factor; 36 atoms; 6 s on 16 CPUs (Intel Xeon @ 2.80GHz)
